# Phonons of TlAu3O6 in DFT: KTlV6Ag2Au2O18

Calculated with VASP (r²SCAN+rVV10) and phonopy.

## The displacements

| Run | Atom | Displacement (Å) | Energy above the undisplaced cell (meV) | Restoring force over displacement (eV/Å²) | Electronic steps |
| --- | --- | --- | --- | --- | --- |
| 1 | Tl 1 | −0.0038 −0.0128 0.0149 | 2.85 | 9.764 | 10 |
| 2 | Tl 1 | 0.0143 0.0000 0.0140 | 2.45 | 12.208 | 10 |
| 3 | Au 9 | −0.0038 −0.0128 0.0149 | 5.52 | 23.103 | 10 |
| 4 | Au 9 | 0.0038 −0.0128 −0.0149 | 7.84 | 34.645 | 10 |
| 5 | Au 9 | 0.0143 0.0000 0.0140 | 8.58 | 38.384 | 10 |
| 6 | Au 17 | −0.0038 −0.0128 0.0149 | 5.96 | 25.330 | 10 |
| 7 | Au 17 | 0.0143 0.0000 0.0140 | 6.72 | 33.603 | 10 |
| 8 | O 33 | −0.0038 −0.0128 0.0149 | 3.78 | 14.306 | 10 |
| 9 | O 33 | 0.0038 −0.0128 −0.0149 | 3.64 | 13.830 | 10 |
| 10 | O 33 | 0.0143 0.0000 0.0140 | 5.42 | 22.709 | 10 |
| 11 | O 65 | −0.0038 −0.0128 0.0149 | 3.52 | 13.237 | 10 |
| 12 | O 65 | 0.0143 0.0000 0.0140 | 1.96 | 9.796 | 10 |
| 13 | O 33 | 0.0038 0.0128 −0.0149 | 3.65 | 13.847 | 10 |
| 14 | O 33 | −0.0038 0.0128 0.0149 | 3.74 | 14.094 | 10 |
| 15 | O 33 | −0.0143 −0.0000 −0.0140 | 5.26 | 21.770 | 10 |
| 16 | O 65 | 0.0038 0.0128 −0.0149 | 3.46 | 12.761 | 10 |
| 17 | O 65 | −0.0143 −0.0000 −0.0140 | 1.91 | 9.610 | 10 |
| 18 | Tl 1 | 0.0038 0.0128 −0.0149 | 2.85 | 9.754 | 10 |
| 19 | Tl 1 | −0.0143 −0.0000 −0.0140 | 2.45 | 12.217 | 10 |
| 20 | Au 9 | 0.0038 0.0128 −0.0149 | 5.52 | 23.057 | 10 |
| 21 | Au 9 | −0.0038 0.0128 0.0149 | 7.84 | 34.616 | 10 |
| 22 | Au 9 | −0.0143 −0.0000 −0.0140 | 8.58 | 38.364 | 10 |
| 23 | Au 17 | 0.0038 0.0128 −0.0149 | 5.96 | 25.327 | 10 |
| 24 | Au 17 | −0.0143 −0.0000 −0.0140 | 6.72 | 33.587 | 10 |

## The run that the report quotes

```
DAV:   4    -0.191473657242E+04    0.65696E-02   -0.28800E-02  9992   0.116E+00    0.395E-01
DAV:   5    -0.191473465347E+04    0.19189E-02   -0.11895E-02 10816   0.511E-01    0.247E-01
DAV:   6    -0.191473470533E+04   -0.51856E-04   -0.21876E-03 10776   0.187E-01    0.806E-02
DAV:   7    -0.191473477531E+04   -0.69979E-04   -0.34294E-04 10832   0.822E-02    0.370E-02
DAV:   8    -0.191473478901E+04   -0.13696E-04   -0.30314E-05  7640   0.269E-02    0.170E-02
DAV:   9    -0.191473479395E+04   -0.49396E-05   -0.47446E-06  4712   0.132E-02    0.876E-03
DAV:  10    -0.191473479405E+04   -0.10555E-06   -0.23598E-06  4320   0.886E-03
   1 F= -.19147348E+04 E0= -.19147348E+04  d E =-.188942E-87
```

```
  FREE ENERGIE OF THE ION-ELECTRON SYSTEM (eV)
  ---------------------------------------------------
  free  energy   TOTEN  =     -1914.73479405 eV

  energy  without entropy=    -1914.73479405  energy(sigma->0) =    -1914.73479405
 POSITION                                       TOTAL-FORCE (eV/Angst)
 -----------------------------------------------------------------------------------
      4.53686     -4.83055      8.40554         0.158388     -0.093425      0.070457
      5.54644    -11.56359      4.47022         0.001228     -0.001096     -0.002485
      6.55603     -4.83055      0.53490         0.000862     -0.003958     -0.001860
      5.54644     -4.83055      4.47022         0.000981     -0.000914     -0.001498
      1.28203     -8.19707      0.30369        -0.001591      0.000982     -0.002175
      0.27245     -8.19707      4.23900        -0.000514      0.001159     -0.001751
      1.28203     -1.46403      0.30369        -0.000361      0.000130     -0.002139
      2.29162     -8.19707     -3.63163        -0.002496      0.003450     -0.000556
      2.98238     -1.90249      3.86285         0.000318     -0.000712      0.001536
      3.99196     -8.63552     -0.07247         0.149775     -0.083301      0.073602
      2.98238     -8.63552      3.86285         0.000107     -0.000561      0.002491
      1.97280     -8.63552      7.79816         0.000047     -0.003605      0.002117
      8.25637     -5.26900      4.09406        -0.001381      0.001052      0.002223
      7.24679     -5.26900      8.02938        -0.002383      0.000970      0.001771
      6.23721     -5.26900     11.96470        -0.003430      0.003611      0.003870
      7.24679    -12.00204      8.02938        -0.001184      0.000133      0.001797
      2.98238    -11.56359      3.86285         0.000107      0.000561      0.002491
      3.99196     -4.83055     -0.07247         0.000047      0.003605      0.002117
      2.98238     -4.83055      3.86285         0.000318      0.000712      0.001536
      1.97280     -4.83055      7.79816         0.149775      0.083301      0.073602
      6.23721     -8.19707     11.96470        -0.001381     -0.001052      0.002223
      7.24679     -1.46403      8.02938        -0.002383     -0.000970      0.001771
      8.25637     -8.19707      4.09406        -0.003430     -0.003611      0.003870
      7.24679     -8.19707      8.02938        -0.001184     -0.000133      0.001797
      4.53686     -8.63552      8.40554         0.000862      0.003958     -0.001860
      5.54644     -1.90249      4.47022         0.000981      0.000914     -0.001498
      6.55603     -8.63552      0.53490         0.158388      0.093425      0.070457
      5.54644     -8.63552      4.47022         0.001228      0.001096     -0.002485
      1.28203    -12.00204      0.30369        -0.001591     -0.000982     -0.002175
      2.29162     -5.26900     -3.63163        -0.000514     -0.001159     -0.001751
      1.28203     -5.26900      0.30369        -0.000361     -0.000130     -0.002139
      0.27245     -5.26900      4.23900        -0.002496     -0.003450     -0.000556
      1.20485     -6.73304      9.85254        -0.001935     -0.002486      0.002840
      4.23360     -6.73304     -1.95341        -0.000714      0.001615     -0.005056
      3.22402     -6.73304      1.98191        -0.001935      0.002486      0.002840
      2.21443     -6.73304      5.91723        -0.000714     -0.001615     -0.005056
      6.47884    -10.09955     10.08376        -0.001989      0.000000     -0.000133
      7.48843     -3.36652      6.14844        -0.001963      0.000000      0.000128
      6.47884     -3.36652     10.08376         0.000006      0.000000     -0.003947
      7.48843    -10.09955      6.14844        -0.002041      0.000000     -0.000700
      4.29522     -6.73304     10.28647         0.000311      0.001533     -0.004598
      7.32397     -6.73304     -1.51948        -0.000857     -0.002504      0.003193
      6.31439     -6.73304      2.41584         0.000311     -0.001533     -0.004598
      5.30480     -6.73304      6.35116        -0.000857      0.002504      0.003193
      1.04039    -10.09955      2.18462        -0.000477      0.000000      0.000539
      2.04998     -3.36652     -1.75069        -0.000650      0.000000      0.000234
      1.04039     -3.36652      2.18462        -0.000626      0.000000     -0.000220
      2.04998    -10.09955     -1.75069         0.001350      0.000000     -0.003463
      2.13221    -11.78281      2.08327         0.003478     -0.000090     -0.004094
      3.14179     -5.04978     -1.85205         0.001079     -0.002347     -0.000479
      2.13221     -5.04978      2.08327         0.001292     -0.001437      0.001244
      1.12262     -5.04978      6.01858         0.023203      0.018467      0.014795
      5.38703     -8.41629     10.18512         0.000442     -0.001092     -0.000063
      6.39662     -1.68326      6.24980         0.003300      0.000387     -0.004253
      7.40620     -8.41629      2.31448         0.023127      0.020547      0.014741
      6.39662     -8.41629      6.24980         0.000962     -0.000851      0.001280
      3.26913     -3.36652      8.11583        -0.637555     -0.000000     -0.309124
      4.26441    -10.09955      4.16653        -0.002855      0.000000     -0.000838
      5.27400     -3.36652      0.23122        -0.005052      0.000000     -0.001543
      4.26441     -3.36652      4.16653        -0.002782      0.000000     -0.000821
      0.00000     -6.73304      0.00000         0.002395     -0.001927      0.000593
     -1.00958     -6.73304      3.93532         0.001992     -0.000348     -0.001711
      0.00000      0.00000      0.00000         0.002395      0.001927      0.000593
      1.00958     -6.73304     -3.93532         0.001992      0.000348     -0.001711
      5.38703     -5.04978     10.18512         0.023127     -0.020547      0.014741
      6.39662    -11.78281      6.24980         0.000962      0.000851      0.001280
      7.40620     -5.04978      2.31448         0.000442      0.001092     -0.000063
      6.39662     -5.04978      6.24980         0.003300     -0.000387     -0.004253
      2.13221     -8.41629      2.08327         0.003478      0.000090     -0.004094
      1.12262     -8.41629      6.01858         0.001079      0.002347     -0.000479
      2.13221     -1.68326      2.08327         0.001292      0.001437      0.001244
      3.14179     -8.41629     -1.85205         0.023203     -0.018467      0.014795
      3.25483     -6.73304      8.10185        -0.031487     -0.000225     -0.008181
      4.26441      0.00000      4.16653        -0.004335     -0.000184     -0.000518
      5.27400     -6.73304      0.23122        -0.031487      0.000225     -0.008181
      4.26441     -6.73304      4.16653        -0.004335      0.000184     -0.000518
      0.00000    -10.09955      0.00000         0.003772      0.000000      0.000979
      1.00958     -3.36652     -3.93532         0.002295      0.000000      0.000313
      0.00000     -3.36652      0.00000         0.003963      0.000000      0.000985
     -1.00958     -3.36652      3.93532         0.003369      0.000000      0.003342
 -----------------------------------------------------------------------------------
    total drift:                                0.001218      0.000000     -0.000246
```

## Frequencies at the wave vectors that the supercell holds, in THz

(0.000, 0.500, 0.500): 0.77 0.88 2.25 2.49 2.55 3.04 3.67 3.74 4.45 4.45 5.40 5.57 7.83 9.10 10.68 10.90 11.26 11.82 12.97 14.39 14.94 14.99 15.58 16.37 18.07 18.20 20.01 20.60 20.71 20.90

(0.500, 0.500, 0.500): 0.98 1.26 1.70 2.54 3.04 3.29 3.45 3.49 4.83 5.58 5.91 5.94 7.36 7.87 10.30 11.39 12.03 12.10 12.73 13.34 14.44 16.08 16.89 17.33 18.07 18.14 19.84 20.21 20.25 20.26

(0.250, 0.000, 0.500): 1.09 1.95 2.06 2.38 2.87 3.24 3.27 3.54 4.39 4.71 5.14 5.53 7.95 9.26 10.83 11.05 11.20 11.59 13.48 14.08 14.40 14.73 15.89 16.68 18.42 18.56 20.05 20.16 20.49 20.58

(0.500, 0.000, 0.000): 1.40 2.22 2.35 2.50 2.65 3.35 3.43 3.71 4.25 4.46 5.22 5.55 7.70 9.74 10.56 11.12 11.22 11.52 13.37 14.49 15.19 15.37 15.58 15.70 17.99 18.26 20.25 20.30 20.39 20.73
